# The study of self-trapping for S1: SbWS4F

Its other runs
| Program | Run | Functional | Cutoff or basis | Atoms | k-mesh | Energy (eV) | Levels round the gap (eV) |
| --- | --- | --- | --- | --- | --- | --- | --- |
| VASP | supercell | pbesol | 300 eV | 84 | one point | −525.63972 | 3.377 3.382 5.356 5.429 |
| VASP | supercell | r2scan+rvv10 | 420 eV | 84 | one point | −1409.30791 | 3.209 3.246 5.447 5.490 |
| VASP | supercell distorted for a carrier | pbesol | 300 eV | 84 | one point | −524.99422 | 3.501 4.482 5.259 5.323 |
| VASP | supercell distorted for a carrier | pbesol | 300 eV | 84 | one point | −524.95995 | 3.505 4.514 5.259 5.320 |
| VASP | supercell distorted for a carrier | pbesol | 300 eV | 84 | one point | −524.92352 | 3.531 4.551 5.244 5.308 |
| VASP | supercell distorted for a carrier | pbesol | 300 eV | 84 | one point | −525.05311 | 3.479 4.364 5.277 5.366 |
| VASP | supercell distorted for a carrier | pbesol | 300 eV | 84 | one point | −524.95896 | 3.518 4.516 5.254 5.318 |
| VASP | supercell distorted for a carrier | pbesol | 300 eV | 84 | one point | −524.95565 | 3.500 4.522 5.258 5.321 |
| VASP | supercell distorted for a carrier | pbesol | 300 eV | 84 | one point | −524.91497 | 3.615 4.528 5.236 5.297 |
| VASP | supercell distorted for a carrier | pbesol | 300 eV | 84 | one point | −524.90551 | 3.551 4.560 5.234 5.302 |
| VASP | supercell distorted for a carrier | r2scan+rvv10 | 420 eV | 84 | one point | −1408.57157 | 3.373 4.378 5.354 5.419 |
| VASP | supercell distorted for a carrier | r2scan+rvv10 | 420 eV | 84 | one point | −1408.56742 | 3.473 4.364 5.338 5.406 |
| VASP | supercell | pbesol | 300 eV | 84 | one point | −525.63646 | 3.380 3.387 5.355 5.429 |
| VASP | supercell | pbesol | 300 eV | 84 | one point | −525.63436 | 3.389 3.391 5.354 5.428 |
| VASP | supercell distorted for a carrier | r2scan+rvv10 | 420 eV | 84 | one point | −1408.65570 | 3.358 4.244 5.375 5.454 |
| VASP | supercell | pbesol | 300 eV | 84 | one point | −525.63454 | 3.380 3.389 5.355 5.432 |
| VASP | supercell distorted for a carrier | pbesol | 300 eV | 84 | one point | −525.20890 | 3.851 4.002 5.261 5.316 |
| VASP | supercell distorted for a carrier | pbesol | 300 eV | 84 | one point | −525.29906 | 3.795 3.950 5.259 5.315 |
| VASP | supercell distorted for a carrier | r2scan+rvv10 | 420 eV | 84 | one point | −1408.98989 | 3.592 3.739 5.367 5.424 |
